# Phonons of CrF3 in DFT: Ca3Cr2Ga2O3F18

Calculated with VASP (r²SCAN+rVV10) and phonopy.

## The displacements

| Run | Atom | Displacement (Å) | Energy above the undisplaced cell (meV) | Restoring force over displacement (eV/Å²) | Electronic steps |
| --- | --- | --- | --- | --- | --- |
| 1 | F 1 | 0.0092 0.0053 0.0169 | 7.15 | 13.135 | 21 |
| 2 | F 1 | 0.0044 −0.0178 −0.0080 | 8.21 | 18.324 | 21 |
| 3 | F 1 | 0.0126 0.0024 −0.0154 | 6.00 | 7.301 | 21 |
| 4 | F 13 | 0.0092 0.0053 0.0169 | 7.17 | 13.189 | 21 |
| 5 | F 13 | 0.0044 −0.0178 −0.0080 | 5.75 | 6.107 | 21 |
| 6 | F 13 | 0.0126 0.0024 −0.0154 | 5.40 | 4.236 | 21 |
| 7 | F 49 | 0.0092 0.0053 0.0169 | 5.27 | 3.699 | 21 |
| 8 | F 49 | 0.0044 −0.0178 −0.0080 | 5.82 | 6.262 | 21 |
| 9 | F 49 | 0.0126 0.0024 −0.0154 | 8.23 | 18.444 | 21 |
| 10 | Cr 73 | 0.0092 0.0053 0.0169 | 9.87 | 27.394 | 21 |
| 11 | Cr 73 | 0.0044 −0.0178 −0.0080 | 10.04 | 27.500 | 21 |
| 12 | Cr 73 | 0.0126 0.0024 −0.0154 | 9.98 | 27.235 | 21 |
| 13 | Cr 85 | 0.0092 0.0053 0.0169 | 9.99 | 27.183 | 21 |
| 14 | Cr 85 | 0.0044 −0.0178 −0.0080 | 10.01 | 27.492 | 21 |
| 15 | Cr 85 | 0.0126 0.0024 −0.0154 | 9.98 | 27.197 | 21 |
| 16 | F 1 | −0.0092 −0.0053 −0.0169 | 7.07 | 12.549 | 21 |
| 17 | F 1 | −0.0044 0.0178 0.0080 | 8.10 | 17.790 | 21 |
| 18 | F 1 | −0.0126 −0.0024 0.0154 | 5.97 | 7.121 | 21 |
| 19 | F 13 | −0.0092 −0.0053 −0.0169 | 7.09 | 12.628 | 21 |
| 20 | F 13 | −0.0044 0.0178 0.0080 | 5.78 | 6.075 | 21 |
| 21 | F 13 | −0.0126 −0.0024 0.0154 | 5.41 | 4.334 | 21 |
| 22 | F 49 | −0.0092 −0.0053 −0.0169 | 5.27 | 3.682 | 21 |
| 23 | F 49 | −0.0044 0.0178 0.0080 | 5.78 | 6.385 | 21 |
| 24 | F 49 | −0.0126 −0.0024 0.0154 | 8.13 | 17.930 | 21 |
| 25 | Cr 73 | −0.0092 −0.0053 −0.0169 | 10.09 | 27.087 | 21 |
| 26 | Cr 73 | −0.0044 0.0178 0.0080 | 10.03 | 27.436 | 21 |
| 27 | Cr 73 | −0.0126 −0.0024 0.0154 | 9.96 | 27.188 | 21 |
| 28 | Cr 85 | −0.0092 −0.0053 −0.0169 | 9.92 | 27.085 | 21 |
| 29 | Cr 85 | −0.0044 0.0178 0.0080 | 10.11 | 27.561 | 21 |
| 30 | Cr 85 | −0.0126 −0.0024 0.0154 | 9.96 | 27.253 | 21 |

Beyond their steps' own cost, the displaced supercells lie about 4.5 meV above the undisplaced one, or 0.047 meV/atom. The energies that are counted from it include that offset.

## The run that the report quotes

```
DAV:  15    -0.898638577533E+03   -0.28556E-02   -0.67194E-03 32576   0.544E-01    0.296E-01
DAV:  16    -0.898638133047E+03    0.44449E-03   -0.12311E-03 33696   0.239E-01    0.127E-01
DAV:  17    -0.898637953144E+03    0.17990E-03   -0.13233E-03 32432   0.243E-01    0.413E-02
DAV:  18    -0.898637902988E+03    0.50155E-04   -0.10799E-04 27664   0.826E-02    0.276E-02
DAV:  19    -0.898637898730E+03    0.42579E-05   -0.47699E-05 22768   0.425E-02    0.136E-02
DAV:  20    -0.898637912930E+03   -0.14200E-04   -0.22388E-05 18184   0.307E-02    0.724E-03
DAV:  21    -0.898637914626E+03   -0.16960E-05   -0.18132E-06 11664   0.906E-03
   1 F= -.89863791E+03 E0= -.89863791E+03  d E =-.278843E-26  mag=    72.0001
```

```
  FREE ENERGIE OF THE ION-ELECTRON SYSTEM (eV)
  ---------------------------------------------------
  free  energy   TOTEN  =      -898.63791463 eV

  energy  without entropy=     -898.63791463  energy(sigma->0) =     -898.63791463
 POSITION                                       TOTAL-FORCE (eV/Angst)
 -----------------------------------------------------------------------------------
      8.99825      1.39711     -5.53226        -0.005462      0.003926      0.006424
     11.41811     -5.58842     -1.10645         0.001452     -0.003609     -0.000418
      6.57840     -5.58842     -1.10645        -0.000347     -0.000220      0.000712
     11.41811     -2.79421     -5.53226         0.000623     -0.001053     -0.001449
      6.57840     -2.79421     -5.53226         0.044762      0.094540      0.067026
      6.57840     -0.00000      3.31935        -0.001736      0.000790      0.000774
     11.41811      2.79421     -1.10645        -0.000899      0.001325     -0.000170
      8.99825     -6.98553     -5.53226         0.001752     -0.013184     -0.009327
      4.15854     -6.98553     -5.53226        -0.000480     -0.002388     -0.001318
      8.99825     -4.19132     -9.95806        -0.001074     -0.002092     -0.002635
      8.99825     -1.39711     -1.10645        -0.004005      0.005356      0.000674
      4.15854     -1.39711     -1.10645        -0.000599     -0.000651     -0.002333
      8.12891      0.10864     -7.74516        -0.003431      0.001814     -0.002210
      8.12891      2.90285      1.10645         0.007468     -0.005796      0.004155
      5.70906     -6.87689     -3.31935         0.001747     -0.002001      0.000928
     10.54877     -4.08268     -7.74516         0.001685     -0.001482     -0.002098
     10.54877     -1.28847      1.10645        -0.006905      0.000935     -0.010800
      5.70906     -1.28847      1.10645        -0.002018      0.001155     -0.004488
     10.54877      1.50574     -3.31935        -0.003531     -0.001785     -0.001563
      5.70906      1.50574     -3.31935         0.008566     -0.014260      0.000808
      8.12891     -5.47978      1.10645         0.001497     -0.001006     -0.000163
     12.96863     -2.68557     -3.31935         0.001152     -0.001372     -0.000500
      8.12891     -2.68557     -3.31935        -0.020061      0.081158     -0.020967
      3.28920     -2.68557     -3.31935         0.001773      0.001360     -0.001258
      6.39023     -0.10864     -5.53226        -0.024458      0.085063     -0.024092
      8.81009     -7.09416     -1.10645         0.002555      0.000650      0.003411
      3.97037     -7.09416     -1.10645         0.000250     -0.000555      0.002292
      8.81009     -4.29995     -5.53226         0.010232     -0.012229      0.005223
      3.97037     -4.29995     -5.53226        -0.005284      0.000449     -0.000488
      3.97037     -1.50574      3.31935         0.002910      0.001857      0.002704
      8.81009      1.28847     -1.10645        -0.008698      0.002291     -0.009421
      6.39023     -8.49127     -5.53226         0.003127      0.000576      0.001800
      6.39023     -5.69706      3.31935        -0.000025      0.000459      0.001163
     11.22995     -2.90285     -1.10645         0.009310     -0.004000      0.008591
      6.39023     -2.90285     -1.10645        -0.005206      0.004016     -0.001114
      1.55052     -2.90285     -1.10645        -0.000929      0.001662     -0.000568
     10.36061      1.39711      1.10645        -0.002296      0.006232      0.000784
      5.52089      1.39711      1.10645         0.001319     -0.003057     -0.002257
      3.10103     -8.38263     -3.31935         0.000132     -0.002071      0.000330
      7.94075     -5.58842     -7.74516         0.004324     -0.013338     -0.009483
      7.94075     -2.79421      1.10645         0.000840      0.001705      0.000255
      3.10103     -2.79421      1.10645         0.002903      0.000447     -0.001305
      7.94075      0.00000     -3.31935         0.053493      0.107294      0.077179
      3.10103      0.00000     -3.31935         0.002996     -0.002017     -0.001077
      5.52089     -6.98553      1.10645        -0.000025     -0.004276     -0.001723
     10.36061     -4.19132     -3.31935         0.003935     -0.003678     -0.000559
      5.52089     -4.19132     -3.31935        -0.003641      0.004283      0.006724
      5.52089     -1.39711      5.53226         0.001754      0.001905      0.001835
     12.96863     -5.69706     -3.31935        -0.002511     -0.001864      0.004388
      8.12891     -5.69706     -3.31935        -0.000800     -0.003751      0.000566
      3.28920     -5.69706     -3.31935        -0.003051     -0.000220      0.002548
      8.12891     -2.90285     -7.74516         0.006624      0.002927     -0.010480
      8.12891     -0.10864      1.10645        -0.000723      0.002132     -0.001060
      3.28920     -0.10864      1.10645         0.004273      0.006391     -0.006843
     10.54877     -7.09416     -7.74516        -0.006421     -0.007651      0.003114
      5.70906     -7.09416     -7.74516         0.000662     -0.001537     -0.001707
      5.70906     -4.29995      1.10645        -0.000519      0.001063      0.000152
     10.54877     -1.50574     -3.31935         0.001656      0.005913     -0.000244
      5.70906     -1.50574     -3.31935        -0.052063      0.041799      0.036133
      5.70906      1.28847      5.53226        -0.000624      0.001671     -0.001270
      8.81009     -1.28847     -5.53226        -0.049618      0.041059      0.034313
      8.81009      1.50574      3.31935         0.003923      0.003836      0.000994
      3.97037      1.50574      3.31935        -0.001550     -0.001947      0.002542
     11.22995     -5.47978     -5.53226         0.002744     -0.002989      0.000040
      6.39023     -5.47978     -5.53226        -0.005504     -0.008981      0.002949
      6.39023     -2.68557      3.31935         0.002082     -0.001482     -0.000509
     11.22995      0.10864     -1.10645        -0.000338      0.000067     -0.001756
      6.39023      0.10864     -1.10645         0.008979      0.000815     -0.009374
      1.55052      0.10864     -1.10645         0.000999     -0.000639      0.000121
      8.81009     -6.87689     -9.95806         0.001326     -0.005217      0.002357
      8.81009     -4.08268     -1.10645        -0.001636     -0.003237      0.004216
      3.97037     -4.08268     -1.10645         0.006932      0.003146     -0.006053
      9.67943      2.79421      2.21290        -0.021629     -0.006638     -0.015703
      7.25957     -6.98553     -2.21290        -0.009074      0.007269     -0.011515
      2.41986     -6.98553     -2.21290         0.009798      0.006132      0.005213
      7.25957     -4.19132     -6.63871        -0.024302      0.057760      0.037807
      7.25957     -1.39711      2.21290         0.015266     -0.005463      0.011535
      2.41986     -1.39711      2.21290        -0.015146     -0.031294      0.003247
      7.25957      1.39711     -2.21290        -0.005135      0.054649      0.054449
      4.83971     -8.38263     -6.63871        -0.012440      0.006015     -0.006255
      4.83972     -5.58842      2.21290         0.006363      0.004870      0.010530
      9.67943     -2.79421     -2.21290        -0.040529     -0.003298     -0.031968
      4.83971     -2.79421     -2.21290         0.006318     -0.033506      0.019935
      4.83972     -0.00000      6.63871        -0.005998     -0.002966     -0.005038
      7.25517     -1.37933     -4.41776         0.120045     -0.491028     -0.219862
      7.25957      1.39711      4.42580        -0.006273     -0.002867     -0.003045
      2.41986      1.39711      4.42581         0.009287      0.008266     -0.005518
      9.67943     -5.58842     -4.42580        -0.007654      0.024142     -0.001494
      4.83971     -5.58842     -4.42581         0.011200      0.012363     -0.004982
      4.83972     -2.79421      4.42581        -0.005364     -0.001819     -0.001888
      9.67943     -0.00000      0.00000         0.008313     -0.015812      0.013658
      4.83971      0.00000     -0.00000        -0.010761     -0.001000      0.010090
      0.00000      0.00000      0.00000         0.003449     -0.000369     -0.002162
      7.25957     -6.98553     -8.85161        -0.007743      0.024302     -0.001518
      7.25957     -4.19132     -0.00000         0.005365      0.003776     -0.001843
      2.41986     -4.19132      0.00000        -0.009645      0.000077      0.011184
 -----------------------------------------------------------------------------------
    total drift:                                0.001572      0.001775     -0.001332
```

## Frequencies at the wave vectors that the supercell holds, in THz

(−0.333, 0.000, 0.000): 2.46 2.54 4.77 5.25 5.76 5.79 6.07 7.05 7.18 7.64 8.11 8.85 9.04 10.09 10.55 13.55 14.01 14.88 15.79 15.87 15.92 16.08 18.75 19.14

(0.417, −0.250, 0.500): 2.97 3.64 4.65 4.96 5.60 5.90 6.07 6.92 7.29 7.49 8.10 8.71 9.53 9.94 10.54 13.26 14.14 14.77 15.91 15.97 16.06 16.11 18.84 19.00

(0.167, 0.500, 0.000): 3.04 4.26 4.40 4.85 5.26 5.88 6.13 6.41 7.05 8.20 8.64 8.71 9.67 11.29 11.47 11.70 12.77 14.22 15.99 16.13 16.19 16.24 19.21 19.69

(−0.250, −0.250, 0.500): 3.53 3.70 4.46 4.97 5.53 5.77 6.01 6.62 7.36 7.66 8.38 8.74 9.69 10.24 10.45 13.05 13.96 14.39 16.01 16.05 16.08 16.15 19.00 19.13

(−0.083, 0.250, 0.500): 3.99 4.36 4.37 4.60 5.36 5.93 6.80 6.99 7.28 7.35 7.93 8.17 10.09 10.20 11.26 12.39 13.75 14.01 16.04 16.06 16.21 16.24 19.39 19.42

(0.500, 0.500, 0.000): 4.20 4.20 4.45 4.45 5.57 5.57 6.13 6.14 7.64 7.65 8.72 8.72 11.00 11.01 11.71 11.72 12.64 12.65 16.17 16.18 16.30 16.31 19.67 19.68

Further known sources of error: the phonons' missing dipole–dipole term.
